# A search for the first reaction for F1-1: CrGaS3O12

Its self-consistent runs, the preliminary ones and those for corrections included. Energies and band edges depend on the cutoff and k-points, and different programs and functionals share no zero
| Program | Functional | Cutoff (eV) | Cell | Å³/atom | k-points | Energy (eV) | Pressure (GPa) | Largest force (eV/Å) |
| --- | --- | --- | --- | --- | --- | --- | --- | --- |
| VASP | r2scan+rvv10 (spin) | 500 | S2O4 | 20.294 | 12 | −45.03893 |  | 0.1771 |
| VASP | r2scan+rvv10 | 600 | S2O4 | 16.910 | 12 | −45.15052 | −0.044 | 0.0152 |
| VASP | r2scan+rvv10 | 600 | S2O4 | 16.911 | 12 | −45.15011 | 0.001 | 0.0002 |
| VASP | r2scan+rvv10 | 600 | S2O4 | 16.911 | 42 | −45.15017 | −0.020 | 0.0004 |
| VASP | r2scan+rvv10 (spin) | 500 | Cr4S4O20 | 11.253 | 8 | −260.35743 |  | 0.3457 |
| VASP | r2scan+rvv10 (spin) | 600 | Cr4S4O20 | 10.891 | 8 | −260.70029 | 0.052 | 0.0203 |
| VASP | r2scan+rvv10 (spin) | 600 | Cr4S4O20 | 10.891 | 35 | −260.57648 | 0.121 | 0.0376 |
| VASP | r2scan+rvv10 | 500 | Cr4S4O20 | 10.891 | 16 | −255.51256 |  | 0.3279 |
| VASP | r2scan+rvv10 (spin) | 500 | Cr4S4O20 | 10.891 | 16 | −260.32650 |  | 0.1121 |
| VASP | r2scan+rvv10 (spin) | 500 | Cr4S4O20 | 10.891 | 16 | −259.05680 |  | 0.3895 |
| VASP | r2scan+rvv10 (spin) | 500 | Cr4S4O20 | 10.891 | 16 | −260.33361 |  | 0.1230 |
| VASP | r2scan+rvv10 (spin) | 500 | Cr4S4O20 | 10.891 | 16 | −259.04476 |  | 0.3866 |
| VASP | r2scan+rvv10 (spin) | 500 | Cr4S4O20 | 12.428 | 12 | −257.30930 |  | 2.2167 |
| VASP | r2scan+rvv10 (spin) | 500 | Cr4S4O20 | 12.428 | 12 | −255.87574 |  | 2.1833 |
| VASP | r2scan+rvv10 (spin) | 500 | Cr4S4O20 | 12.428 | 12 | −257.30831 |  | 2.2150 |
| VASP | r2scan+rvv10 (spin) | 600 | Cr4S4O20 | 10.891 | 20 | −260.56756 | 0.115 | 0.0754 |
| VASP | r2scan+rvv10 (spin) | 500 | Mg4O8 | 9.434 | 8 | −85.56784 |  | 0.1088 |
| VASP | r2scan+rvv10 | 600 | Mg4O8 | 9.289 | 6 | −85.58660 | 0.085 | 0.0065 |
| VASP | r2scan+rvv10 | 600 | Mg4O8 | 9.289 | 22 | −85.58614 | 0.089 | 0.0067 |
| VASP | r2scan+rvv10 (spin) | 500 | Mg1O1 | 9.263 | 16 | −15.89598 |  | 0.0000 |
| VASP | r2scan+rvv10 | 600 | Mg1O1 | 9.173 | 16 | −15.89379 | 0.041 | 0.0000 |
| VASP | r2scan+rvv10 | 600 | Mg1O1 | 9.173 | 47 | −15.89402 | 0.042 | 0.0000 |
| VASP | r2scan+rvv10 (spin) | 500 | Mg12O12 | 9.341 | 7 | −189.66485 |  | 0.0317 |
| VASP | r2scan+rvv10 | 600 | Mg12O12 | 9.227 | 6 | −189.64492 | 0.024 | 0.0032 |
| VASP | r2scan+rvv10 | 600 | Mg12O12 | 9.227 | 14 | −189.64770 | 0.016 | 0.0028 |
| VASP | r2scan+rvv10 (spin) | 500 | Mg8O8 | 9.372 | 8 | −126.07959 |  | 0.0653 |
| VASP | r2scan+rvv10 | 600 | Mg8O8 | 9.251 | 8 | −126.07333 | 0.035 | 0.0068 |
| VASP | r2scan+rvv10 | 600 | Mg8O8 | 9.251 | 21 | −126.07379 | 0.041 | 0.0067 |
| VASP | r2scan+rvv10 (spin) | 500 | Cr4O6 | 9.773 | 13 | −125.14555 |  | 0.0436 |
| VASP | r2scan+rvv10 (spin) | 600 | Cr4O6 | 9.686 | 10 | −125.20748 | 0.102 | 0.0005 |
| VASP | r2scan+rvv10 | 500 | Cr4O6 | 9.686 | 13 | −117.00098 |  | 1.2994 |
| VASP | r2scan+rvv10 (spin) | 500 | Cr4O6 | 9.686 | 13 | −125.14691 |  | 0.0029 |
| VASP | r2scan+rvv10 (spin) | 500 | Cr4O6 | 9.686 | 13 | −125.13954 |  | 0.4577 |
| VASP | r2scan+rvv10 (spin) | 500 | Cr4O6 | 9.686 | 13 | −125.25606 |  | 0.2017 |
| VASP | r2scan+rvv10 (spin) | 500 | Cr4O6 | 9.686 | 13 | −125.39213 |  | 0.3998 |
| VASP | r2scan+rvv10 (spin) | 500 | Cr8O12 | 9.686 | 16 | −250.62409 |  | 0.5019 |
| VASP | r2scan+rvv10 (spin) | 600 | Cr4O6 | 9.569 | 10 | −125.51719 | 0.011 | 0.0075 |
| VASP | r2scan+rvv10 (spin) | 600 | Cr8O12 | 9.587 | 8 | −250.88161 | 0.011 | 0.0080 |
| VASP | r2scan+rvv10 (spin) | 500 | Mg2S4O14 | 13.433 | 13 | −156.52832 |  | 0.1770 |
| VASP | r2scan+rvv10 | 600 | Mg2S4O14 | 12.962 | 7 | −156.65270 | −0.076 | 0.0335 |
| VASP | r2scan+rvv10 | 600 | Mg2S4O14 | 12.962 | 43 | −156.65344 | −0.131 | 0.0347 |
| VASP | r2scan+rvv10 (spin) | 500 | Mg2S2O8 | 11.054 | 14 | −95.85930 |  | 0.1079 |
| VASP | r2scan+rvv10 | 600 | Mg2S2O8 | 10.771 | 12 | −95.93502 | 0.027 | 0.0071 |
| VASP | r2scan+rvv10 | 600 | Mg2S2O8 | 10.771 | 36 | −95.93508 | −0.020 | 0.0070 |
| VASP | r2scan+rvv10 (spin) | 500 | Ga4O6 | 10.505 | 20 | −99.73095 |  | 0.1002 |
| VASP | r2scan+rvv10 | 600 | Ga4O6 | 10.472 | 13 | −99.74657 | 0.013 | 0.0108 |
| VASP | r2scan+rvv10 | 600 | Ga4O6 | 10.472 | 58 | −99.75149 | 0.035 | 0.0108 |
